# A search for the easiest sulfiding for F3-1: YbVPSe2NO13

Its self-consistent runs, the preliminary ones and those for corrections included. Energies and band edges depend on the cutoff and k-points, and different programs and functionals share no zero
| Program | Functional | Cutoff (eV) | Cell | Å³/atom | k-points | Energy (eV) | Pressure (GPa) | Largest force (eV/Å) |
| --- | --- | --- | --- | --- | --- | --- | --- | --- |
| VASP | r2scan+rvv10 (spin) | 500 | Se8O16 | 15.414 | 7 | −223.52324 |  | 0.1769 |
| VASP | r2scan+rvv10 | 600 | Se8O16 | 14.462 | 5 | −223.63395 | 0.028 | 0.0123 |
| VASP | r2scan+rvv10 | 600 | Se8O16 | 14.462 | 12 | −223.63981 | 0.015 | 0.0177 |
| VASP | r2scan+rvv10 (spin) | 500 | V4N12O40 | 12.907 | 5 | −446.52549 |  | 1.1079 |
| VASP | r2scan+rvv10 | 600 | V4N12O40 | 12.231 | 4 | −447.01261 | −0.074 | 0.0337 |
| VASP | r2scan+rvv10 | 600 | V4N12O40 | 12.231 | 15 | −447.01324 | −0.182 | 0.0351 |
| VASP | r2scan+rvv10 (spin) | 500 | Yb2P2O8 | 11.433 | 9 | −170.47755 |  | 0.0409 |
| VASP | r2scan+rvv10 (spin) | 600 | Yb2P2O8 | 11.539 | 13 | −170.53058 | −0.226 | 0.0017 |
| VASP | r2scan+rvv10 | 500 | Yb2P2O8 | 11.539 | 18 | −169.64162 |  | 0.0895 |
| VASP | r2scan+rvv10 (spin) | 500 | Yb2P2O8 | 11.539 | 18 | −170.47937 |  | 0.0200 |
| VASP | r2scan+rvv10 (spin) | 500 | Yb2P2O8 | 11.539 | 18 | −170.44489 |  | 0.0644 |
| VASP | r2scan+rvv10 (spin) | 500 | Yb4P4O16 | 11.539 | 23 | −341.92219 |  | 0.1744 |
| VASP | r2scan+rvv10 (spin) | 500 | Yb2P2O8 | 11.539 | 22 | −170.45830 |  | 0.0554 |
| VASP | r2scan+rvv10 (spin) | 500 | Yb4P4O16 | 11.539 | 18 | −341.31898 |  | 0.2197 |
| VASP | r2scan+rvv10 (spin) | 500 | Yb2P2O8 | 11.539 | 17 | −170.45921 |  | 0.0581 |
| VASP | r2scan+rvv10 (spin) | 500 | Yb4P4O16 | 11.539 | 23 | −341.33328 |  | 0.2199 |
| VASP | r2scan+rvv10 (spin) | 500 | Yb2P2O8 | 11.537 | 18 | −170.88971 |  | 0.8649 |
| VASP | r2scan+rvv10 (spin) | 500 | Yb2P2O8 | 11.539 | 13 | −170.47955 |  | 0.0193 |
| VASP | r2scan+rvv10 (spin) | 500 | Yb2P2O8 | 11.537 | 18 | −170.61667 |  | 0.1319 |
| VASP | r2scan+rvv10 (spin) | 500 | Yb2P2O8 | 11.537 | 18 | −170.62223 |  | 1.0166 |
| VASP | r2scan+rvv10 (spin) | 500 | Yb2P2O8 | 11.537 | 18 | −170.96062 |  | 0.1716 |
| VASP | r2scan+rvv10 (spin) | 600 | Yb2P2O8 | 11.454 | 11 | −170.73038 | 0.022 | 0.0114 |
| VASP | r2scan+rvv10 (spin) | 600 | Yb2P2O8 | 11.454 | 30 | −170.73061 | 0.032 | 0.0116 |
| VASP | r2scan+rvv10 (spin) | 500 | Yb2P2O8 | 11.454 | 18 | −170.92429 |  | 0.4986 |
| VASP | r2scan+rvv10 (spin) | 500 | Yb2P2O8 | 11.454 | 18 | −170.67886 |  | 0.0282 |
| VASP | r2scan+rvv10 (spin) | 500 | Yb4P4O16 | 11.454 | 12 | −341.35345 |  | 0.0280 |
| VASP | r2scan+rvv10 (spin) | 500 | Yb2P2O8 | 11.454 | 17 | −170.68094 |  | 0.0262 |
| VASP | r2scan+rvv10 (spin) | 500 | Yb4P4O16 | 11.454 | 14 | −341.91514 |  | 0.2074 |
| VASP | r2scan+rvv10 (spin) | 600 | Yb4P4O16 | 11.451 | 8 | −342.03064 | 0.131 | 0.0205 |
| VASP | r2scan+rvv10 (spin) | 500 | V8Se8O36 | 13.667 | 5 | −536.33829 |  | 0.9988 |
| VASP | r2scan+rvv10 | 600 | V8Se8O36 | 12.947 | 4 | −536.77499 | 0.012 | 0.0048 |
| VASP | r2scan+rvv10 | 600 | V8Se8O36 | 12.947 | 14 | −536.77583 | 0.014 | 0.0055 |
| VASP | r2scan+rvv10 | 600 | S1H2 | 650.000 | 1 | −14.82476 | −0.001 | 0.0001 |
| VASP | r2scan+rvv10 | 600 | S1H2 | 650.000 | 1 | −14.82476 | −0.001 | 0.0002 |
| VASP | r2scan+rvv10 | 600 | O1H2 | 650.000 | 1 | −15.06425 | −0.002 | 0.0013 |
| VASP | r2scan+rvv10 | 600 | O1H2 | 650.000 | 1 | −15.06427 | −0.002 | 0.0012 |
| VASP | r2scan+rvv10 (spin) | 500 | V2P2O10 | 11.176 | 9 | −141.62680 |  | 0.8809 |
| VASP | r2scan+rvv10 | 600 | V2P2O10 | 10.920 | 8 | −141.71721 | 0.006 | 0.0158 |
| VASP | r2scan+rvv10 | 600 | V2P2O10 | 10.920 | 26 | −141.71888 | −0.069 | 0.0163 |
| VASP | r2scan+rvv10 (spin) | 500 | Yb4S6O24 | 16.423 | 4 | −398.61874 |  | 0.2634 |
| VASP | r2scan+rvv10 (spin) | 600 | Yb4S6O24 | 16.244 | 4 | −397.62132 | −0.095 | 0.0071 |
| VASP | r2scan+rvv10 (spin) | 600 | Yb4S6O24 | 16.091 | 4 | −398.80379 | −0.098 | 0.0150 |
| VASP | r2scan+rvv10 (spin) | 600 | Yb4S6O24 | 16.091 | 13 | −397.59439 | 0.293 | 0.1958 |
| VASP | r2scan+rvv10 | 500 | Yb4S6O24 | 16.091 | 6 | −395.83114 |  | 0.1493 |
| VASP | r2scan+rvv10 (spin) | 500 | Yb4S6O24 | 16.091 | 6 | −398.65657 |  | 0.0331 |
| VASP | r2scan+rvv10 (spin) | 500 | Yb4S6O24 | 16.091 | 6 | −398.65718 |  | 0.0330 |
| VASP | r2scan+rvv10 (spin) | 500 | Yb4S6O24 | 16.091 | 6 | −398.65526 |  | 0.0328 |
| VASP | r2scan+rvv10 (spin) | 600 | Yb4S6O24 | 16.091 | 10 | −398.80599 | 0.014 | 0.0211 |
| VASP | r2scan+rvv10 (spin) | 500 | Yb4S6O24 | 12.773 | 6 | −398.88495 |  | 0.3052 |
| VASP | r2scan+rvv10 (spin) | 600 | Yb4S6O24 | 12.617 | 6 | −399.13799 | −0.099 | 0.0253 |
| VASP | r2scan+rvv10 (spin) | 600 | Yb4S6O24 | 12.617 | 26 | −399.13813 | −0.146 | 0.0270 |
| VASP | r2scan+rvv10 | 500 | Yb4S6O24 | 12.617 | 9 | −396.27078 |  | 0.4604 |
| VASP | r2scan+rvv10 (spin) | 500 | Yb4S6O24 | 12.617 | 9 | −398.93157 |  | 0.0378 |
| VASP | r2scan+rvv10 (spin) | 500 | Yb4S6O24 | 12.617 | 9 | −398.92600 |  | 0.0566 |
| VASP | r2scan+rvv10 (spin) | 500 | Yb4S6O24 | 12.617 | 9 | −398.93099 |  | 0.0384 |
| VASP | r2scan+rvv10 (spin) | 600 | Yb4S6O24 | 12.617 | 21 | −399.13525 | −0.300 | 0.0447 |
| VASP | r2scan+rvv10 (spin) | 500 | V8Se12O44 | 13.861 | 4 | −648.14476 |  | 1.1812 |
| VASP | r2scan+rvv10 | 600 | V8Se12O44 | 13.383 | 3 | −648.58981 | 0.015 | 0.0076 |
| VASP | r2scan+rvv10 | 600 | V8Se12O44 | 13.383 | 10 | −648.59367 | −0.032 | 0.0050 |
